# Adsorption by DFT for S1: BaTi4Ge8

Its self-consistent runs, the preliminary ones and those for corrections included. Energies and band edges depend on the cutoff and k-points, and different programs and functionals share no zero. A gap that is reported also takes in k-points off these meshes
| Program | Functional | Cutoff (eV) | Cell | Å³/atom | k-points | Energy (eV) | Band edges on its mesh (eV) | Pressure (GPa) | Largest force (eV/Å) |
| --- | --- | --- | --- | --- | --- | --- | --- | --- | --- |
| Our DFT code | r2scan+rvv10 | 500 | Ba2Ti8Ge16 | 18.459 | 12 | −100793.59415 |  | −0.010 | 0.1294 |
| Our DFT code | r2scan+rvv10 | 500 | Ba2Ti8Ge16 | 18.458 | 27 | −100793.58243 |  | −0.006 | 0.0020 |
| Our DFT code | r2scan+rvv10 | 500 | Ba2Ti8Ge16 | 18.458 | 64 | −100793.58715 |  | −0.003 | 0.0285 |
| Our DFT code | r2scan+rvv10 | 500 | Ba2Ge16Ti8 | 33.212 | 18 | −100791.14597 |  | −0.031 | 0.1040 |
| Our DFT code | r2scan+rvv10 | 500 | Ba2Ge16Ti8 | 33.212 | 18 | −100791.14676 |  | −0.054 | 0.0940 |
| Our DFT code | r2scan+rvv10 | 500 | Ba2Ge16Ti8 | 33.212 | 18 | −100791.14709 |  | −0.052 | 0.1040 |
| Our DFT code | r2scan+rvv10 | 500 | Ba4Ge32Ti16O1 | 32.585 | 4 | −202151.27231 |  | −0.248 | 0.2222 |
| Our DFT code | r2scan+rvv10 | 500 | Ba4Ge32Ti16 | 33.212 | 4 | −201582.37113 |  | −0.077 | 0.1088 |
| Our DFT code | r2scan+rvv10 | 500 | Ba4Ge32Ti16O1 | 32.585 | 4 | −202151.18374 |  | −0.365 | 0.4613 |
| Our DFT code | r2scan+rvv10 | 500 | Ba4Ge32Ti16 | 33.212 | 4 | −201582.37203 |  | −0.077 | 0.0949 |
| Our DFT code | r2scan+rvv10 | 500 | Ba4Ge32Ti16O1 | 32.585 | 5 | −202151.02871 |  | −0.072 | 0.4278 |
| Our DFT code | r2scan+rvv10 | 500 | Ba4Ge32Ti16O1 | 32.585 | 4 | −202150.92677 |  | 0.030 | 0.4859 |
| Our DFT code | r2scan+rvv10 | 500 | Ba4Ge32Ti16O1 | 32.585 | 7 | −202151.31374 |  | −0.142 | 0.1309 |
| Our DFT code | r2scan+rvv10 | 500 | Ba4Ge32Ti16 | 33.212 | 7 | −201582.31555 |  | −0.055 | 0.1126 |
| Our DFT code | r2scan+rvv10 | 500 | Ba4Ge32Ti16O1 | 32.585 | 7 | −202151.19422 |  | −0.287 | 0.4646 |
| Our DFT code | r2scan+rvv10 | 500 | Ba4Ge32Ti16 | 33.212 | 7 | −201582.31310 |  | −0.057 | 0.1027 |
| Our DFT code | r2scan+rvv10 | 500 | Ba4Ge32Ti16O1 | 32.585 | 13 | −202151.27524 |  | −0.140 | 0.1417 |
| Our DFT code | r2scan+rvv10 | 500 | Ba4Ge32Ti16 | 33.212 | 13 | −201582.32894 |  | −0.058 | 0.0971 |
| Our DFT code | r2scan+rvv10 | 500 | Ba4Ge32Ti16 | 33.212 | 7 | −201582.31623 |  | −0.053 | 0.1125 |
| Our DFT code | r2scan+rvv10 | 500 | Ba4Ge32Ti16O1H1 | 31.981 | 4 | −202168.28207 |  | −0.179 | 0.1504 |
| Our DFT code | r2scan+rvv10 | 500 | Ba4Ge32Ti16O1H1 | 31.981 | 4 | −202168.17004 |  | −0.195 | 0.3316 |
| Our DFT code | r2scan+rvv10 | 500 | Ba4Ge32Ti16O1H1 | 31.981 | 4 | −202167.46175 |  | −0.192 | 0.1387 |
| Our DFT code | r2scan+rvv10 | 500 | Ba4Ge32Ti16O1H1 | 31.981 | 7 | −202168.25732 |  | −0.145 | 0.1372 |
| Our DFT code | r2scan+rvv10 | 500 | Ba4Ge32Ti16O1H1 | 31.981 | 7 | −202168.12315 |  | −0.205 | 0.3183 |
| Our DFT code | r2scan+rvv10 | 500 | Ba4Ge32Ti16O1H1 | 31.981 | 13 | −202168.26295 |  | −0.146 | 0.1158 |
| Our DFT code | r2scan+rvv10 | 500 | O1H2 | 650.000 | 1 | −599.93122 | −7.5152 −0.2824 | −0.000 | 0.0027 |
| Our DFT code | r2scan+rvv10 | 500 | H2 | 975.000 | 1 | −31.80139 | −10.7587 0.1264 | 0.000 | 0.0089 |
